# A search for the first reaction for F1-1: ErCrInO5

Its self-consistent runs, the preliminary ones and those for corrections included. Energies and band edges depend on the cutoff and k-points, and different programs and functionals share no zero
| Program | Functional | Cutoff (eV) | Cell | Å³/atom | k-points | Energy (eV) | Pressure (GPa) | Largest force (eV/Å) |
| --- | --- | --- | --- | --- | --- | --- | --- | --- |
| VASP | r2scan+rvv10 (spin) | 500 | In16O24 | 13.093 | 4 | −570.43758 |  | 0.0326 |
| VASP | r2scan+rvv10 | 600 | In16O24 | 13.003 | 3 | −570.41631 | 0.024 | 0.0049 |
| VASP | r2scan+rvv10 | 600 | In16O24 | 13.003 | 8 | −570.43170 | 0.063 | 0.0039 |
| VASP | r2scan+rvv10 (spin, 4f in the core) | 500 | Er4Cr4O14 | 10.972 | 4 | −348.69505 |  | 0.2325 |
| VASP | r2scan+rvv10 (spin, 4f in the core) | 600 | Er4Cr4O14 | 10.832 | 4 | −348.82503 | 0.061 | 0.0129 |
| VASP | r2scan+rvv10 (4f in the core) | 500 | Er4Cr4O14 | 10.832 | 8 | −343.47615 |  | 0.4361 |
| VASP | r2scan+rvv10 (spin, 4f in the core) | 500 | Er4Cr4O14 | 10.832 | 8 | −348.72397 |  | 0.0287 |
| VASP | r2scan+rvv10 (spin, 4f in the core) | 500 | Er4Cr4O14 | 10.832 | 13 | −348.20006 |  | 0.1781 |
| VASP | r2scan+rvv10 (spin, 4f in the core) | 500 | Er4Cr4O14 | 12.361 | 8 | −346.14394 |  | 0.2196 |
| VASP | r2scan+rvv10 (spin, 4f in the core) | 500 | Er4Cr4O14 | 12.361 | 13 | −345.67399 |  | 0.4276 |
| VASP | r2scan+rvv10 (spin, 4f in the core) | 600 | Er4Cr4O14 | 10.832 | 16 | −348.80153 | 0.138 | 0.0187 |
| VASP | r2scan+rvv10 | 600 | C1O2 | 650.000 | 1 | −25.19197 | −0.000 | 0.0070 |
| VASP | r2scan+rvv10 | 600 | C1O2 | 650.000 | 1 | −25.19197 | −0.000 | 0.0072 |
| VASP | r2scan+rvv10 (spin) | 500 | C4O8 | 17.268 | 4 | −101.83379 |  | 0.3835 |
| VASP | r2scan+rvv10 | 600 | C4O8 | 13.412 | 4 | −102.13508 | −0.073 | 0.0234 |
| VASP | r2scan+rvv10 | 600 | C4O8 | 13.446 | 4 | −102.13466 | −0.009 | 0.0005 |
| VASP | r2scan+rvv10 | 600 | C4O8 | 13.446 | 15 | −102.13500 | −0.185 | 0.0004 |
| VASP | r2scan+rvv10 (spin) | 500 | C4O8 | 14.733 | 6 | −102.00402 |  | 0.3249 |
| VASP | r2scan+rvv10 | 600 | C4O8 | 13.441 | 4 | −102.13432 | −0.039 | 0.0099 |
| VASP | r2scan+rvv10 | 600 | C4O8 | 13.441 | 15 | −102.13514 | −0.208 | 0.0097 |
| VASP | r2scan+rvv10 (spin) | 500 | C2O4 | 14.759 | 18 | −50.96311 |  | 0.3321 |
| VASP | r2scan+rvv10 | 600 | C2O4 | 13.429 | 15 | −51.01568 | −0.078 | 0.0307 |
| VASP | r2scan+rvv10 | 600 | C2O4 | 13.429 | 60 | −51.01582 | −0.233 | 0.0301 |
| VASP | r2scan+rvv10 (spin) | 500 | Cr2O4 | 9.446 | 15 | −69.44684 |  | 0.5802 |
| VASP | r2scan+rvv10 (spin) | 600 | Cr2O4 | 9.347 | 24 | −69.55404 | 0.159 | 0.0104 |
| VASP | r2scan+rvv10 | 500 | Cr2O4 | 9.347 | 36 | −67.06452 |  | 0.4744 |
| VASP | r2scan+rvv10 (spin) | 500 | Cr2O4 | 9.347 | 36 | −69.50842 |  | 0.0402 |
| VASP | r2scan+rvv10 (spin) | 500 | Cr2O4 | 9.347 | 36 | −69.07031 |  | 0.0188 |
| VASP | r2scan+rvv10 (spin) | 500 | Cr4O8 | 9.347 | 27 | −138.33828 |  | 0.5509 |
| VASP | r2scan+rvv10 (spin) | 500 | Cr2O4 | 9.347 | 36 | −69.50250 |  | 0.0164 |
| VASP | r2scan+rvv10 (spin) | 500 | Cr4O8 | 9.347 | 28 | −138.38355 |  | 0.1851 |
| VASP | r2scan+rvv10 (spin) | 500 | Cr4O8 | 9.347 | 20 | −138.32255 |  | 0.5490 |
| VASP | r2scan+rvv10 (spin) | 500 | Cr2O4 | 10.667 | 33 | −68.79815 |  | 0.2759 |
| VASP | r2scan+rvv10 (spin) | 500 | Cr2O4 | 10.667 | 33 | −68.33418 |  | 0.6253 |
| VASP | r2scan+rvv10 (spin) | 500 | Cr4O8 | 10.667 | 18 | −136.88035 |  | 0.5672 |
| VASP | r2scan+rvv10 (spin) | 600 | Cr4O8 | 9.328 | 15 | −138.52764 | 0.010 | 0.0084 |
| VASP | r2scan+rvv10 (spin) | 600 | Cr2O4 | 9.347 | 90 | −69.55144 | 0.164 | 0.0389 |
| VASP | r2scan+rvv10 (spin) | 600 | Cr4O8 | 9.328 | 50 | −138.52606 | 0.024 | 0.0125 |
| VASP | r2scan+rvv10 (spin, 4f in the core) | 500 | Er4C2O10 | 11.721 | 12 | −262.32525 |  | 0.0748 |
| VASP | r2scan+rvv10 (4f in the core) | 600 | Er4C2O10 | 11.582 | 9 | −262.36405 | 0.073 | 0.0065 |
| VASP | r2scan+rvv10 (4f in the core) | 600 | Er4C2O10 | 11.582 | 34 | −262.36422 | 0.039 | 0.0051 |
| VASP | r2scan+rvv10 (spin) | 500 | Cr2O4 | 9.441 | 15 | −69.49959 |  | 0.0066 |
| VASP | r2scan+rvv10 (spin) | 600 | Cr2O4 | 9.351 | 24 | −69.55397 | 0.070 | 0.0089 |
| VASP | r2scan+rvv10 | 500 | Cr2O4 | 9.351 | 36 | −67.06224 |  | 0.4784 |
| VASP | r2scan+rvv10 (spin) | 500 | Cr2O4 | 9.351 | 36 | −69.50834 |  | 0.0333 |
| VASP | r2scan+rvv10 (spin) | 500 | Cr2O4 | 9.351 | 36 | −69.07006 |  | 0.0233 |
| VASP | r2scan+rvv10 (spin) | 500 | Cr4O8 | 9.351 | 18 | −138.33702 |  | 0.5544 |
| VASP | r2scan+rvv10 (spin) | 500 | Cr2O4 | 9.351 | 36 | −69.50260 |  | 0.0087 |
| VASP | r2scan+rvv10 (spin) | 500 | Cr4O8 | 9.351 | 28 | −138.38333 |  | 0.1787 |
| VASP | r2scan+rvv10 (spin) | 500 | Cr4O8 | 9.351 | 20 | −138.32241 |  | 0.5362 |
| VASP | r2scan+rvv10 (spin) | 500 | Cr2O4 | 10.671 | 33 | −68.79477 |  | 0.2730 |
| VASP | r2scan+rvv10 (spin) | 500 | Cr2O4 | 10.671 | 33 | −68.33126 |  | 0.6328 |
| VASP | r2scan+rvv10 (spin) | 500 | Cr4O8 | 10.671 | 18 | −136.87305 |  | 0.5643 |
| VASP | r2scan+rvv10 (spin) | 600 | Cr2O4 | 9.351 | 90 | −69.55148 | 0.059 | 0.0321 |
| VASP | r2scan+rvv10 (spin, 4f in the core) | 500 | Er4C2O10 | 11.716 | 12 | −262.27553 |  | 0.1030 |
| VASP | r2scan+rvv10 (4f in the core) | 600 | Er4C2O10 | 11.585 | 9 | −262.32211 | 0.082 | 0.0093 |
| VASP | r2scan+rvv10 (4f in the core) | 600 | Er4C2O10 | 11.585 | 34 | −262.32217 | 0.052 | 0.0094 |
| VASP | r2scan+rvv10 (spin) | 500 | Cr2O4 | 9.461 | 24 | −69.47463 |  | 0.1283 |
| VASP | r2scan+rvv10 (spin) | 600 | Cr2O4 | 9.354 | 35 | −69.55399 | −0.038 | 0.0063 |
| VASP | r2scan+rvv10 | 500 | Cr2O4 | 9.354 | 54 | −67.06571 |  | 0.4992 |
| VASP | r2scan+rvv10 (spin) | 500 | Cr2O4 | 9.354 | 54 | −69.51106 |  | 0.0340 |
| VASP | r2scan+rvv10 (spin) | 500 | Cr2O4 | 9.354 | 54 | −69.06635 |  | 0.0327 |
| VASP | r2scan+rvv10 (spin) | 500 | Cr4O8 | 9.354 | 27 | −138.34040 |  | 0.5396 |
| VASP | r2scan+rvv10 (spin) | 500 | Cr2O4 | 9.354 | 54 | −69.50243 |  | 0.0241 |
| VASP | r2scan+rvv10 (spin) | 500 | Cr4O8 | 9.354 | 35 | −138.38246 |  | 0.1920 |
| VASP | r2scan+rvv10 (spin) | 500 | Cr2O4 | 9.354 | 56 | −69.50778 |  | 0.0486 |
| VASP | r2scan+rvv10 (spin) | 500 | Cr4O8 | 9.354 | 30 | −138.32632 |  | 0.5345 |
| VASP | r2scan+rvv10 (spin) | 500 | Cr2O4 | 10.674 | 48 | −68.79099 |  | 0.2786 |
| VASP | r2scan+rvv10 (spin) | 500 | Cr2O4 | 10.674 | 48 | −68.32617 |  | 0.6132 |
| VASP | r2scan+rvv10 (spin) | 500 | Cr4O8 | 10.674 | 26 | −136.86801 |  | 0.5655 |
| VASP | r2scan+rvv10 (spin) | 600 | Cr4O8 | 9.326 | 20 | −138.52358 | 0.124 | 0.0119 |
| VASP | r2scan+rvv10 (spin) | 600 | Cr2O4 | 9.354 | 144 | −69.55137 | −0.035 | 0.0465 |
| VASP | r2scan+rvv10 (spin) | 600 | Cr4O8 | 9.326 | 80 | −138.52582 | 0.091 | 0.0137 |
